# Local structure and the atoms' vibrations: Al2ZnW3O13, polymorph F1

The nominal charges in Al2ZnW3O13 are Al +3, Zn +2, W +6 and O -2.

Local structure and the atoms' vibrations of polymorph F1: near contacts, from the learned potential's harmonic phonons
Polymorph F1's values are those of ordering F1-1 (P1, 19 atoms) alone. It stands for 100% of the weight at 300 K, which is its own and that of any other orderings that weren't calculated and are assigned to it. It is periodic, so disorder among the sites isn't included.
| Pair | Contacts in the primitive cell | Mean length (Å) | Static variance (Å²) | Thermal σ² at 20 K (Å²) | At 300 K | Range of lengths (Å) | Range of σ² at 300 K |
| --- | --- | --- | --- | --- | --- | --- | --- |
| Al–O | 9 | 1.824 | 0.0063 | 0.0028 | 0.0037 | 1.745 to 2.023 | 0.0024 to 0.0093 |
| Zn–O | 4 | 1.938 | 0.0001 | 0.0027 | 0.0038 | 1.925 to 1.949 | 0.0037 to 0.0041 |
| W–O | 18 | 1.945 | 0.0284 | 0.0019 | 0.0027 | 1.743 to 2.248 | 0.0013 to 0.0055 |

The atoms' vibrations in F1, where β is the reduced partition function ratio for a nominal isotope one unit heavier than the element's mean mass
| Element | Kinetic energy at 300 K (meV) | Mean force constant (N/m) | 1000 ln β per mass unit at 300 K | At 600 K |
| --- | --- | --- | --- | --- |
| O | 58.67 | 302 | 45.26 | 12.84 |
| Al | 53.30 | 351 | 20.08 | 5.48 |
| Zn | 42.36 | 196 | 2.09 | 0.54 |
| W | 43.84 | 848 | 1.06 | 0.29 |

Limits and warnings
The motion is harmonic, so the peaks are symmetric. These values have no error bar of their own.
No separate long-range electric term is added to the phonons, so the splitting of longitudinal from transverse optical modes is missing at Γ and rough near it.

Wall time and hardware
The phonons, the pair distributions and the neutron spectra together, in the learned potential, for F1 (19 atoms in the cell): 32 s on one H100 and 20 CPU cores, both shared with up to five other calculations.
